# Excerpts of the DFT runs: BaSrHgPbO4

Calculated with VASP (r²SCAN+rVV10).

The nominal charges in BaSrHgPbO4 are Ba +2, Sr +2, Hg +2, Pb +2 and O -2.

VASP, the last line of OSZICAR for every state that had DFT:
polymorph F1, state F1-1, 8 atoms: 1 F= -.19006429E+03 E0= -.19006429E+03  d E =-.229969E-27
    E0 / atoms = -190.06429 / 8 = -23.75804 eV
polymorph S21, state S4, 64 atoms: 1 F= -.15201531E+04 E0= -.15201531E+04  d E =-.180193E-17
    E0 / atoms = -1520.15310 / 64 = -23.75239 eV
polymorph S6, state S6, 64 atoms: 1 F= -.15201390E+04 E0= -.15201390E+04  d E =-.518421E-92
    E0 / atoms = -1520.13900 / 64 = -23.75217 eV
polymorph F1, state F1-3, 32 atoms: 1 F= -.76005798E+03 E0= -.76005798E+03  d E =-.113399E-23
    E0 / atoms = -760.05798 / 32 = -23.75181 eV
polymorph S20, state S20, 48 atoms: 1 F= -.11400528E+04 E0= -.11400528E+04  d E =-.520262E-16
    E0 / atoms = -1140.05280 / 48 = -23.75110 eV
polymorph S21, state S21, 32 atoms: 1 F= -.76002706E+03 E0= -.76002706E+03  d E =-.677800E-36
    E0 / atoms = -760.02706 / 32 = -23.75085 eV
polymorph S6, state S30, 32 atoms: 1 F= -.76001420E+03 E0= -.76001420E+03  d E =-.545487E-45
    E0 / atoms = -760.01420 / 32 = -23.75044 eV
polymorph S28, state S28, 64 atoms: 1 F= -.15200230E+04 E0= -.15200230E+04  d E =-.386982E-11
    E0 / atoms = -1520.02300 / 64 = -23.75036 eV
polymorph S34, state S34, 64 atoms: 1 F= -.15200085E+04 E0= -.15200085E+04  d E =-.659647-128
    E0 / atoms = -1520.00850 / 64 = -23.75013 eV
polymorph S40, state S40, 48 atoms: 1 F= -.11399973E+04 E0= -.11399973E+04  d E =-.390960E-23
    E0 / atoms = -1139.99730 / 48 = -23.74994 eV
polymorph F1, state F1-5, 32 atoms: 1 F= -.75999641E+03 E0= -.75999641E+03  d E =-.119182E-21
    E0 / atoms = -759.99641 / 32 = -23.74989 eV
polymorph S51, state S51, 64 atoms: 1 F= -.15199669E+04 E0= -.15199669E+04  d E =-.338351E-13
    E0 / atoms = -1519.96690 / 64 = -23.74948 eV
polymorph S60, state S60, 48 atoms: 1 F= -.11399615E+04 E0= -.11399615E+04  d E =-.170322E-30
    E0 / atoms = -1139.96150 / 48 = -23.74920 eV
polymorph S161, state S161, 16 atoms: 1 F= -.37997971E+03 E0= -.37997971E+03  d E =-.106633E-23
    E0 / atoms = -379.97971 / 16 = -23.74873 eV
polymorph F1, state F1-20, 32 atoms: 1 F= -.75992423E+03 E0= -.75992423E+03  d E =-.276116E-38
    E0 / atoms = -759.92423 / 32 = -23.74763 eV
polymorph S250, state S250, 16 atoms: 1 F= -.37990219E+03 E0= -.37990219E+03  d E =-.703240E-24
    E0 / atoms = -379.90219 / 16 = -23.74389 eV
polymorph S409, state S409, 16 atoms: 1 F= -.37974424E+03 E0= -.37974424E+03  d E =-.158538E-24
    E0 / atoms = -379.74424 / 16 = -23.73401 eV
polymorph F1, state F1-SQS, 32 atoms: 1 F= -.75744417E+03 E0= -.75744417E+03  d E =-.175267E-86
    E0 / atoms = -757.44417 / 32 = -23.67013 eV
The same for the competing phases that are in no reaction up to 1200 K:
BaO4Pb3, 16 atoms: 1 F= -.46159059E+03 E0= -.46159059E+03  d E =-.261536E-28
    E0 / atoms = -461.59059 / 16 = -28.84941 eV
O4PbSr3, 8 atoms: 1 F= -.15803582E+03 E0= -.15803582E+03  d E =-.667931E-41
    E0 / atoms = -158.03582 / 8 = -19.75448 eV
OPb (a lone molecule), 2 atoms: 1 F= -.60481561E+02 E0= -.60481561E+02  d E =-.414032-135
    E0 / atoms = -60.48156 / 2 = -30.24078 eV
O2 (a lone molecule), 2 atoms: 1 F= -.11518326E+02 E0= -.11518326E+02  d E =-.439420E-29  mag=     2.0000
    E0 / atoms = -11.51833 / 2 = -5.75916 eV

VASP's OSZICAR for state F1-1:
       N       E                     dE             d eps       ncg     rms          rms(c)
DAV:   1    -0.190161052932E+03   -0.19016E+03   -0.20521E+00  7952   0.149E+01    0.157E+01
DAV:   2    -0.190069896479E+03    0.91156E-01   -0.33729E-01  8552   0.813E+00    0.907E+00
DAV:   3    -0.190064668201E+03    0.52283E-02   -0.95963E-02  8584   0.427E+00    0.714E-01
DAV:   4    -0.190064143223E+03    0.52498E-03   -0.13248E-02  8872   0.144E+00    0.447E-01
DAV:   5    -0.190064272792E+03   -0.12957E-03   -0.23834E-03  8360   0.443E-01    0.390E-01
DAV:   6    -0.190064355360E+03   -0.82568E-04   -0.61377E-04  9552   0.314E-01    0.101E-01
DAV:   7    -0.190064286319E+03    0.69041E-04   -0.23502E-04  8488   0.250E-01    0.662E-02
DAV:   8    -0.190064289397E+03   -0.30779E-05   -0.57861E-05  7752   0.657E-02    0.167E-02
DAV:   9    -0.190064289872E+03   -0.47523E-06   -0.35304E-06  5008   0.212E-02
   1 F= -.19006429E+03 E0= -.19006429E+03  d E =-.229969E-27

VASP's OUTCAR for state F1-1, positions and forces, with the atoms in the order O O O O Sr Ba Hg Pb:
 POSITION                                       TOTAL-FORCE (eV/Angst)
 -----------------------------------------------------------------------------------
     -0.14165      1.90517      2.21360        -0.001437     -0.000000      0.000928
      2.73789      1.90517      0.30109        -0.001471      0.000000     -0.002645
      4.17628      1.90517      5.45414         0.001527      0.000000     -0.002774
      2.65918      0.00000      3.42944        -0.000123     -0.000000      0.000603
      1.23685     -0.00000      1.32962        -0.001106     -0.000000      0.001231
      4.88344     -0.00000      0.31697         0.000760      0.000000      0.000576
      0.13266      1.90517      4.17544        -0.002210     -0.000000      0.000666
      3.99442      1.90517      3.33262         0.004060      0.000000      0.001415
 -----------------------------------------------------------------------------------
    total drift:                               -0.001905      0.000210      0.003640
